# A search for the first reaction for S1: Mg3TeI10

Its self-consistent runs, the preliminary ones and those for corrections included. Energies and band edges depend on the cutoff and k-points, and different programs and functionals share no zero
| Program | Functional | Cutoff (eV) | Cell | Å³/atom | k-points | Energy (eV) | Pressure (GPa) | Largest force (eV/Å) |
| --- | --- | --- | --- | --- | --- | --- | --- | --- |
| VASP | r2scan+rvv10 (spin) | 500 | Mg1I2 | 36.276 | 12 | −56.35275 |  | 0.0445 |
| VASP | r2scan+rvv10 | 600 | Mg1I2 | 34.425 | 7 | −56.37013 | −0.008 | 0.0004 |
| VASP | r2scan+rvv10 | 600 | Mg1I2 | 34.425 | 31 | −56.37313 | −0.014 | 0.0041 |
| VASP | r2scan+rvv10 (spin) | 500 | Mg2Te2I12 | 41.966 | 4 | −359.17199 |  | 0.0380 |
| VASP | r2scan+rvv10 | 600 | Mg2Te2I12 | 39.559 | 4 | −359.27643 | −0.004 | 0.0014 |
| VASP | r2scan+rvv10 | 600 | Mg2Te2I12 | 39.559 | 13 | −359.29646 | −0.024 | 0.0198 |
| VASP | r2scan+rvv10 (spin) | 500 | Te4I4 | 41.315 | 10 | −198.98969 |  | 0.1679 |
| VASP | r2scan+rvv10 | 600 | Te4I4 | 39.146 | 8 | −199.06549 | −0.005 | 0.0024 |
| VASP | r2scan+rvv10 | 600 | Te4I4 | 39.146 | 41 | −199.08657 | −0.036 | 0.0315 |
| VASP | r2scan+rvv10 (spin) | 500 | Mg2Al4I16 | 44.237 | 4 | −443.24457 |  | 0.0568 |
| VASP | r2scan+rvv10 | 600 | Mg2Al4I16 | 39.490 | 3 | −443.51683 | −0.011 | 0.0056 |
| VASP | r2scan+rvv10 | 600 | Mg2Al4I16 | 39.683 | 3 | −443.48700 | 0.000 | 0.0037 |
| VASP | r2scan+rvv10 | 600 | Mg2Al4I16 | 39.683 | 9 | −443.56893 | −0.060 | 0.0203 |
| VASP | r2scan+rvv10 (spin) | 500 | Al8Te8I28 | 46.161 | 3 | −960.65744 |  | 0.1067 |
| VASP | r2scan+rvv10 | 600 | Al8Te8I28 | 42.874 | 3 | −961.12486 | −0.023 | 0.0224 |
| VASP | r2scan+rvv10 | 600 | Al8Te8I28 | 42.752 | 3 | −961.13798 | −0.013 | 0.0076 |
| VASP | r2scan+rvv10 | 600 | Al8Te8I28 | 42.752 | 6 | −961.13136 | −0.007 | 0.0099 |
| VASP | r2scan+rvv10 (spin) | 500 | Al8Te16I32 | 46.435 | 2 | −1260.76058 |  | 0.1324 |
| VASP | r2scan+rvv10 | 600 | Al8Te16I32 | 43.371 | 2 | −1261.13246 | 0.004 | 0.0124 |
| VASP | r2scan+rvv10 | 600 | Al8Te16I32 | 43.371 | 6 | −1261.15927 | −0.001 | 0.0280 |
| VASP | r2scan+rvv10 (spin) | 500 | Al2Te2I14 | 48.279 | 4 | −411.76171 |  | 0.0805 |
| VASP | r2scan+rvv10 | 600 | Al2Te2I14 | 45.328 | 4 | −411.87169 | 0.002 | 0.0111 |
| VASP | r2scan+rvv10 | 600 | Al2Te2I14 | 45.328 | 12 | −411.87312 | −0.005 | 0.0115 |
